# Inelastic neutron scattering: SrEuCdSe3O9, polymorph S790

The nominal charges in SrEuCdSe3O9 are Sr +2, Eu +2, Cd +2, Se +4 and O -2.

Inelastic neutron scattering of polymorph S790: peaks of a powder's coherent one-phonon spectrum at 20 K, from the learned potential's phonons, averaged over Q from 2 to 10 1/Å
A peak is a bin, 1.30 meV wide, that stands over three combined standard errors above the dip between it and any higher one. The search starts after the first bin that lies wholly above 0.1 THz, and at most the ten highest are listed.
| Energy (meV) | THz | S (fm² per meV and atom) | Standard error of S over ten batches of directions |
| --- | --- | --- | --- |
| 9.8 | 2.37 | 0.1589 | ±0.0024 |
| 20.2 | 4.89 | 0.1157 | ±0.0023 |
| 25.4 | 6.15 | 0.0935 | ±0.0014 |
| 33.3 | 8.04 | 0.0501 | ±0.0012 |
| 48.9 | 11.83 | 0.0599 | ±0.0008 |
| 58.0 | 14.03 | 0.0328 | ±0.0006 |
| 90.6 | 21.92 | 0.0210 | ±0.0004 |
| 101.1 | 24.44 | 0.0202 | ±0.0002 |

Limits and warnings
The bars cover the sampling alone. Incoherent scattering, absorption, scattering by several phonons and the modes' widths are left out, as is which Q and E an instrument can reach.
With the force constants interpolated between the supercell's own wave vectors, S790 has imaginary modes down to 0.26i THz, which are left out of any sum that meets them. At q = (−1/12, 1/12, 1/6) in the conventional cell's reciprocal axes, interpolation gives 0.26i THz, and a supercell that holds that wave vector gives 0.46 THz. So that mode is an artefact of the interpolation.
For Cd in S790 44% of the rms force isn't harmonic at 300 K, so that element's motion is rough from there.
No separate long-range electric term is added to the phonons, so the splitting of longitudinal from transverse optical modes is missing at Γ and rough near it.
Neutrons are strongly absorbed by natural Cd and Eu, and that absorption is left out.
The potential has no spins, and magnetic scattering is left out.
The scattering length of Cd is complex and depends on energy, and one real number is used for it.
The scattering length of Eu is complex and depends on energy, and one real number is used for it.

Wall time and hardware
The phonons, the pair distributions and the neutron spectra together, in the learned potential, for S790 (60 atoms in the cell): 44 s on one H100 and 20 CPU cores, both shared with up to five other calculations.
